# More states and competing phases in DFT: Y2Ta2Po

DFT here is VASP in r²SCAN+rVV10.

Y9Po2, as DFT relaxed it:
Cmc21; a 8.421, b 17.207, c 19.031, α 90.0, β 90.0, γ 90.0
Y 8b 0.721 0.072 0.868
Y 8b 0.719 0.324 0.641
Y 4a 0.500 0.234 0.791
Y 4a 0.500 0.079 0.430
Y 4a 0.500 0.109 0.026
Y 8b 0.785 0.010 0.560
Y 4a 0.500 0.485 0.719
Y 4a 0.500 0.429 0.924
Y 4a 0.000 0.475 0.705
Y 4a 0.000 0.139 0.981
Y 8b 0.785 0.241 0.449
Y 4a 0.000 0.225 0.804
Y 4a 0.500 0.173 0.581
Y 4a 0.000 0.181 0.587
Po 8b 0.749 0.128 0.704
Po 8b 0.753 0.377 0.806
Y has 10 to 15 neighbours at 3.21–4.37 Å; Po has 9 neighbours at 3.21–3.60 Å.

The relaxation of Y9Po2 on the coarser k-mesh, printed by the script:
step    energy/eV  volume/Å³  force/(eV/Å)  pressure/GPa  cycles
   1  -1211.89858   1348.355        0.4216         1.209      11
   2  -1211.96454   1375.482        0.5744          0.24      13
   3  -1212.34211   1388.993        0.3523        -0.314      12
   4  -1212.44644   1367.891        0.3216         0.464      13
   5  -1212.52774   1372.157        0.2512         0.272      13
   6  -1212.52047   1388.556        0.2928        -0.291      13
   7  -1212.23339   1389.736         0.729        -0.299      13
   8  -1212.49345   1379.749        0.3137         0.011      12
   9  -1212.56392    1382.96        0.1629        -0.121      13
  10  -1212.53165   1386.059        0.1879        -0.217      13
  11  -1212.58058   1375.778        0.1095         0.135      13
  12  -1212.58324   1379.592        0.1072         0.003      13
  13  -1212.58864   1380.769        0.0329        -0.048      14
  14  -1212.58972   1378.847        0.0216         0.018      15

VASP's OSZICAR for Y9Po2, on the final 5×4×2 k-mesh:
       N       E                     dE             d eps       ncg     rms          rms(c)
DAV:   1    -0.121250142844E+04   -0.12125E+04   -0.12208E+01 17864   0.112E+01    0.885E+00
DAV:   2    -0.121266034004E+04   -0.15891E+00   -0.19231E+00 23936   0.312E+00    0.925E+00
DAV:   3    -0.121266150183E+04   -0.11618E-02   -0.14039E-01 23080   0.106E+00    0.811E+00
DAV:   4    -0.121269857739E+04   -0.37076E-01   -0.37367E-01 21632   0.128E+00    0.437E+00
DAV:   5    -0.121267272086E+04    0.25857E-01   -0.10583E-01 22144   0.810E-01    0.642E-01
DAV:   6    -0.121267430760E+04   -0.15867E-02   -0.10186E-02 21048   0.266E-01    0.348E-01
DAV:   7    -0.121267418417E+04    0.12343E-03   -0.16380E-03 23480   0.126E-01    0.278E-01
DAV:   8    -0.121267408342E+04    0.10075E-03   -0.10943E-03 21880   0.798E-02    0.114E-01
DAV:   9    -0.121267410383E+04   -0.20415E-04   -0.24615E-04 18984   0.359E-02    0.108E-01
DAV:  10    -0.121267410560E+04   -0.17646E-05   -0.24090E-05 10264   0.222E-02
   1 F= -.12126741E+04 E0= -.12125725E+04  d E =-.203189E+00

Y7Po2, as DFT relaxed it:
Pnma; a 23.316, b 4.036, c 12.200, α 90.0, β 90.0, γ 90.0
Y 4c 0.427 0.250 0.651
Y 4c 0.834 0.750 0.976
Y 4c 0.045 0.750 0.876
Y 4c 0.723 0.750 0.257
Y 4c 0.898 0.750 0.643
Y 4c 0.023 0.250 0.616
Y 4c 0.349 0.250 0.074
Po 4c 0.639 0.250 0.729
Po 4c 0.265 0.750 0.953
Y has 9 to 14 neighbours at 3.15–4.29 Å; Po has 7 or 8 neighbours at 3.15–3.67 Å.

The relaxation of Y7Po2 on the coarser k-mesh, printed by the script:
step    energy/eV  volume/Å³  force/(eV/Å)  pressure/GPa  cycles
   1   -1049.9697   1170.472        0.2502        -0.843      13
   2  -1049.99045   1149.263        0.3029          0.02      13
   3  -1049.95483   1135.395        0.3972         0.709      13
   4  -1050.11801   1148.851        0.2356         0.071      13
   5  -1050.13705   1145.826        0.3358         0.177      13
   6  -1050.09307   1152.253        0.3222        -0.084      13
   7  -1050.17245   1153.998        0.2987        -0.283      13
   8   -1050.2188   1145.737        0.1702         0.121      12
   9  -1050.22926   1146.873        0.1155         0.043      13
  10  -1050.22916   1150.302        0.0987        -0.092      13
  11   -1050.2358   1147.345        0.0717         0.012      13
  12   -1050.2358   1147.345          0.07         0.009      12
  13  -1050.14539   1169.847         0.119        -0.868      13
  14  -1050.20539   1148.535        0.1655        -0.011      14
  15  -1050.20117   1148.832        0.1979         0.023      13
  16  -1050.23374   1146.731        0.0604         0.044      13
  17  -1050.22892   1151.047        0.1009        -0.117      13
  18  -1050.23708     1147.1        0.0533         0.051      13
  19  -1050.23556   1148.804        0.0513        -0.044      13
  20  -1050.23914   1148.006        0.0159        -0.009      13

VASP's OSZICAR for Y7Po2, on the final 8×3×2 k-mesh:
       N       E                     dE             d eps       ncg     rms          rms(c)
DAV:   1    -0.105214928648E+04   -0.10521E+04   -0.14805E+01 15150   0.125E+01    0.209E+01
DAV:   2    -0.105228457595E+04   -0.13529E+00   -0.18722E+01 17445   0.728E+00    0.249E+01
DAV:   3    -0.105021184262E+04    0.20727E+01   -0.46476E+00 17025   0.442E+00    0.704E+00
DAV:   4    -0.105038185065E+04   -0.17001E+00   -0.68125E-01 17190   0.191E+00    0.596E+00
DAV:   5    -0.105037012100E+04    0.11730E-01   -0.35774E-01 18315   0.118E+00    0.220E+00
DAV:   6    -0.105036442924E+04    0.56918E-02   -0.11948E-01 17070   0.776E-01    0.135E+00
DAV:   7    -0.105036015819E+04    0.42711E-02   -0.21524E-02 18075   0.427E-01    0.634E-01
DAV:   8    -0.105035993391E+04    0.22427E-03   -0.45300E-03 18090   0.186E-01    0.213E-01
DAV:   9    -0.105035997635E+04   -0.42437E-04   -0.73186E-04 17715   0.765E-02    0.676E-02
DAV:  10    -0.105035998557E+04   -0.92184E-05   -0.11945E-04 14445   0.369E-02    0.401E-02
DAV:  11    -0.105035998763E+04   -0.20581E-05   -0.17127E-05  8100   0.189E-02
   1 F= -.10503600E+04 E0= -.10502756E+04  d E =-.168873E+00

Y, as DFT relaxed it:
P63/mmc; a 3.675, b 3.675, c 5.665, α 90.0, β 90.0, γ 120.0
Y 2c 0.333 0.667 0.250
Y has 12 neighbours at 3.54–3.68 Å.

The relaxation of Y on the coarser k-mesh, printed by the script:
step  energy/eV  volume/Å³  force/(eV/Å)  pressure/GPa  cycles
   1  -40.09004     67.336             0        -0.635       7
   2  -40.09173     65.999             0         0.202       9
   3  -40.09272     66.059             0         0.091       9
   4  -40.09547     66.262             0         -0.01       9

VASP's OSZICAR for Y, on the final 10×10×6 k-mesh:
       N       E                     dE             d eps       ncg     rms          rms(c)
DAV:   1    -0.400973494113E+02   -0.40097E+02   -0.55155E-01  3632   0.386E+00    0.252E+00
DAV:   2    -0.400931834768E+02    0.41659E-02   -0.30825E-02  5152   0.787E-01    0.154E+00
DAV:   3    -0.400909315349E+02    0.22519E-02   -0.13472E-02  4112   0.577E-01    0.350E-01
DAV:   4    -0.400908858866E+02    0.45648E-04   -0.65321E-04  4720   0.132E-01    0.257E-01
DAV:   5    -0.400906661289E+02    0.21976E-03   -0.46128E-04  4096   0.984E-02    0.126E-01
DAV:   6    -0.400906639302E+02    0.21987E-05   -0.15940E-05  4864   0.197E-02    0.448E-02
DAV:   7    -0.400906637551E+02    0.17507E-06   -0.15174E-06  5056   0.571E-03
   1 F= -.40090664E+02 E0= -.40082808E+02  d E =-.157123E-01

Y2Po, as DFT relaxed it:
Pnma; a 22.139, b 4.192, c 11.816, α 90.0, β 90.0, γ 90.0
Y 4c 0.392 0.250 0.156
Y 4c 0.341 0.250 0.466
Y 4c 0.229 0.250 0.747
Y 4c 0.035 0.250 0.115
Y 4c 0.143 0.250 0.428
Y 4c 0.987 0.250 0.608
Po 4c 0.072 0.250 0.850
Po 4c 0.373 0.250 0.723
Po 4c 0.261 0.250 0.032
Y has 11 to 15 neighbours at 3.11–4.22 Å; Po has 7 to 9 neighbours at 3.11–3.70 Å.

The relaxation of Y2Po on the coarser k-mesh, printed by the script:
step    energy/eV  volume/Å³  force/(eV/Å)  pressure/GPa  cycles
   1  -1216.80465    1126.16        0.1676        -1.273      16
   2  -1216.88731   1103.787        0.1708        -0.188      13
   3  -1216.77808   1096.137        0.3327         0.288      13
   4  -1216.87058   1095.399        0.3126         0.186      13
   5  -1216.83575   1101.927        0.3409        -0.144      12
   6  -1216.86913   1095.451        0.2771         0.146      13
   7  -1216.93845   1097.184        0.2606        -0.003      13
   8  -1216.88489   1098.654        0.2328        -0.011      13
   9   -1216.9584   1095.458        0.2367         0.105      13
  10  -1216.97303   1100.273          0.17        -0.148      12
  11  -1217.00301   1096.812        0.1208        -0.001      13
  12  -1217.00219   1096.429        0.1408         0.013      13
  13  -1217.00651   1096.738        0.0677        -0.011      13
  14  -1217.00732   1096.822        0.0598        -0.013      13
  15   -1217.0109   1096.649        0.0337        -0.012      14

VASP's OSZICAR for Y2Po, on the final 8×3×2 k-mesh:
       N       E                     dE             d eps       ncg     rms          rms(c)
DAV:   1    -0.122383672647E+04   -0.12238E+04   -0.30171E+01 17235   0.157E+01    0.244E+01
DAV:   2    -0.122048814909E+04    0.33486E+01   -0.39258E+01 18930   0.975E+00    0.277E+01
DAV:   3    -0.121688668271E+04    0.36015E+01   -0.12916E+01 18480   0.687E+00    0.950E+00
DAV:   4    -0.121718025939E+04   -0.29358E+00   -0.11366E+00 17970   0.222E+00    0.999E+00
DAV:   5    -0.121718785316E+04   -0.75938E-02   -0.98928E-02 21735   0.655E-01    0.934E+00
DAV:   6    -0.121713486412E+04    0.52989E-01   -0.63719E-02 18675   0.480E-01    0.830E+00
DAV:   7    -0.121710453794E+04    0.30326E-01   -0.28246E-01 17835   0.117E+00    0.642E+00
DAV:   8    -0.121710934657E+04   -0.48086E-02   -0.98844E-02 16815   0.710E-01    0.437E+00
DAV:   9    -0.121710298057E+04    0.63660E-02   -0.16844E-02 19575   0.344E-01    0.307E+00
DAV:  10    -0.121710030369E+04    0.26769E-02   -0.58393E-03 17520   0.219E-01    0.172E+00
DAV:  11    -0.121709778746E+04    0.25162E-02   -0.38483E-03 17715   0.172E-01    0.795E-01
DAV:  12    -0.121709718228E+04    0.60518E-03   -0.13312E-03 18870   0.105E-01    0.699E-01
DAV:  13    -0.121709648711E+04    0.69518E-03   -0.67641E-04 18645   0.610E-02    0.509E-01
DAV:  14    -0.121709591016E+04    0.57695E-03   -0.14803E-03 17595   0.101E-01    0.640E-01
DAV:  15    -0.121709592790E+04   -0.17743E-04   -0.34204E-04 17250   0.493E-02    0.600E-01
DAV:  16    -0.121709591195E+04    0.15949E-04   -0.32436E-05 10875   0.183E-02    0.503E-01
DAV:  17    -0.121709582061E+04    0.91343E-04   -0.38754E-04 15795   0.394E-02    0.147E-01
DAV:  18    -0.121709583550E+04   -0.14890E-04   -0.57262E-05 12720   0.235E-02    0.113E-01
DAV:  19    -0.121709584473E+04   -0.92332E-05   -0.96175E-06  7905   0.196E-02
   1 F= -.12170958E+04 E0= -.12170016E+04  d E =-.188391E+00
